# The study of self-trapping for SrSnB8O14: Sr2SnB12O21

Its other runs
| Program | Run | Functional | Cutoff or basis | Atoms | k-mesh | Energy (eV) | Levels round the gap (eV) |
| --- | --- | --- | --- | --- | --- | --- | --- |
| VASP | supercell | pbesol | 420 eV | 96 | one point | −782.43551 | 4.058 4.212 9.060 9.193 |
| VASP | supercell | r2scan+rvv10 | 420 eV | 96 | one point | −967.47783 | 4.281 4.435 9.813 9.944 |
| VASP | neutral supercell distorted for a carrier | pbesol | 420 eV | 96 | one point | −781.70655 | 4.168 5.396 8.980 9.373 |
| VASP | neutral supercell distorted for a carrier | pbesol | 420 eV | 96 | one point | −781.71861 | 4.164 5.382 8.977 9.364 |
| VASP | neutral supercell distorted for a carrier | pbesol | 420 eV | 96 | one point | −781.69998 | 4.155 5.400 8.978 9.370 |
| VASP | neutral supercell distorted for a carrier | pbesol | 420 eV | 96 | one point | −781.71031 | 4.166 5.391 8.974 9.379 |
| VASP | neutral supercell distorted for a carrier | pbesol | 420 eV | 96 | one point | −781.70899 | 4.176 5.391 8.987 9.379 |
| VASP | neutral supercell distorted for a carrier | pbesol | 420 eV | 96 | one point | −781.66411 | 4.179 5.435 8.979 9.368 |
| VASP | neutral supercell distorted for a carrier | r2scan+rvv10 | 420 eV | 96 | one point | −966.68589 | 4.394 5.734 9.715 10.110 |
| VASP | supercell | pbesol | 420 eV | 96 | one point | −782.43409 | 4.061 4.214 9.059 9.192 |
| VASP | neutral supercell distorted for a carrier | pbesol | 420 eV | 96 | one point | −782.12954 | 4.611 4.675 8.989 9.384 |
| VASP | neutral supercell distorted for a carrier | pbesol | 420 eV | 96 | one point | −782.17928 | 4.551 4.635 9.002 9.395 |
| VASP | neutral supercell distorted for a carrier | r2scan+rvv10 | 420 eV | 96 | one point | −967.18223 | 4.855 4.933 9.736 10.123 |
